# A search for the first reaction for S15: Ca2GaBr3O10

Its self-consistent runs, the preliminary ones and those for corrections included. Energies and band edges depend on the cutoff and k-points, and different programs and functionals share no zero. VASP's pressures are less well converged than its energies
| Program | Functional | Cutoff (eV) | Cell | Å³/atom | k-points | Energy (eV) | Pressure (GPa) | Largest force (eV/Å) |
| --- | --- | --- | --- | --- | --- | --- | --- | --- |
| VASP | r2scan+rvv10 (spin) | 500 | O8 | 12.975 | 12 | −45.84282 |  | 0.6843 |
| VASP | r2scan+rvv10 (spin) | 600 | O8 | 16.454 | 12 | −46.56325 | 0.070 | 0.0352 |
| VASP | r2scan+rvv10 (spin) | 600 | O8 | 16.393 | 9 | −46.56359 | 0.007 | 0.0042 |
| VASP | r2scan+rvv10 | 500 | O8 | 16.393 | 9 | −40.87265 |  | 0.2181 |
| VASP | r2scan+rvv10 (spin) | 500 | O8 | 16.393 | 9 | −46.54343 |  | 0.1065 |
| VASP | r2scan+rvv10 (spin) | 500 | O8 | 16.393 | 9 | −46.54144 |  | 0.0978 |
| VASP | r2scan+rvv10 (spin) | 500 | O16 | 16.393 | 9 | −93.06973 |  | 0.0946 |
| VASP | r2scan+rvv10 (spin) | 500 | O16 | 16.393 | 10 | −93.08538 |  | 0.0902 |
| VASP | r2scan+rvv10 (spin) | 600 | O8 | 16.393 | 26 | −46.56325 | −0.108 | 0.0045 |
| VASP | r2scan+rvv10 (spin) | 500 | O8 | 12.975 | 24 | −45.84319 |  | 0.6848 |
| VASP | r2scan+rvv10 (spin) | 500 | O8 | 12.975 | 24 | −46.15198 |  | 0.6853 |
| VASP | r2scan+rvv10 (spin) | 500 | O16 | 12.975 | 22 | −92.15458 |  | 0.7489 |
| VASP | r2scan+rvv10 (spin) | 500 | Br2Ca1O1 | 24.312 | 18 | −50.49005 |  | 0.1388 |
| VASP | r2scan+rvv10 | 600 | Br2Ca1O1 | 23.500 | 14 | −50.50792 | −0.035 | 0.0073 |
| VASP | r2scan+rvv10 | 600 | Br2Ca1O1 | 23.500 | 59 | −50.51127 | −0.054 | 0.0078 |
| VASP | r2scan+rvv10 (spin) | 500 | Br2Ca2Ga2O4 | 17.071 | 12 | −119.01819 |  | 0.1090 |
| VASP | r2scan+rvv10 | 600 | Br2Ca2Ga2O4 | 16.791 | 11 | −119.05224 | 0.014 | 0.0177 |
| VASP | r2scan+rvv10 | 600 | Br2Ca2Ga2O4 | 16.791 | 39 | −119.05462 | −0.018 | 0.0177 |
| VASP | r2scan+rvv10 (spin) | 500 | Ca1Br2 | 35.056 | 20 | −44.69833 |  | 0.0141 |
| VASP | r2scan+rvv10 | 600 | Ca1Br2 | 32.363 | 12 | −44.72710 | −0.009 | 0.0013 |
| VASP | r2scan+rvv10 | 600 | Ca1Br2 | 32.318 | 12 | −44.72714 | −0.000 | 0.0004 |
| VASP | r2scan+rvv10 | 600 | Ca1Br2 | 32.318 | 60 | −44.73030 | −0.004 | 0.0032 |
| VASP | r2scan+rvv10 (spin) | 500 | Ca2Br4 | 33.044 | 10 | −89.39726 |  | 0.0088 |
| VASP | r2scan+rvv10 | 600 | Ca2Br4 | 32.119 | 9 | −89.41488 | 0.013 | 0.0070 |
| VASP | r2scan+rvv10 | 600 | Ca2Br4 | 32.119 | 30 | −89.42229 | 0.006 | 0.0086 |
| VASP | r2scan+rvv10 | 600 | C1O2 | 650.000 | 1 | −25.19194 | −0.000 | 0.0065 |
| VASP | r2scan+rvv10 | 600 | C1O2 | 650.000 | 1 | −25.19194 | −0.000 | 0.0066 |
| VASP | r2scan+rvv10 (spin) | 500 | C4O8 | 17.268 | 4 | −101.83379 |  | 0.3835 |
| VASP | r2scan+rvv10 | 600 | C4O8 | 13.412 | 4 | −102.13508 | −0.073 | 0.0234 |
| VASP | r2scan+rvv10 | 600 | C4O8 | 13.446 | 4 | −102.13466 | −0.009 | 0.0006 |
| VASP | r2scan+rvv10 | 600 | C4O8 | 13.446 | 15 | −102.13500 | −0.185 | 0.0004 |
| VASP | r2scan+rvv10 (spin) | 500 | C4O8 | 14.733 | 6 | −102.00402 |  | 0.3249 |
| VASP | r2scan+rvv10 | 600 | C4O8 | 13.441 | 4 | −102.13432 | −0.039 | 0.0099 |
| VASP | r2scan+rvv10 | 600 | C4O8 | 13.441 | 15 | −102.13514 | −0.208 | 0.0097 |
| VASP | r2scan+rvv10 (spin) | 500 | C2O4 | 14.759 | 18 | −50.96311 |  | 0.3321 |
| VASP | r2scan+rvv10 | 600 | C2O4 | 13.429 | 15 | −51.01568 | −0.078 | 0.0307 |
| VASP | r2scan+rvv10 | 600 | C2O4 | 13.429 | 60 | −51.01582 | −0.233 | 0.0301 |
| VASP | r2scan+rvv10 (spin) | 500 | Ga4O6 | 10.505 | 20 | −99.73095 |  | 0.1002 |
| VASP | r2scan+rvv10 | 600 | Ga4O6 | 10.472 | 13 | −99.74657 | 0.013 | 0.0109 |
| VASP | r2scan+rvv10 | 600 | Ga4O6 | 10.472 | 58 | −99.75135 | 0.030 | 0.0109 |
| VASP | r2scan+rvv10 (spin) | 500 | Ca4C4O12 | 11.249 | 10 | −204.96299 |  | 0.1856 |
| VASP | r2scan+rvv10 | 600 | Ca4C4O12 | 11.009 | 8 | −205.05601 | −0.009 | 0.0039 |
| VASP | r2scan+rvv10 | 600 | Ca4C4O12 | 11.009 | 24 | −205.05611 | −0.126 | 0.0038 |
| VASP | r2scan+rvv10 (spin) | 500 | Ca4C4O12 | 11.740 | 14 | −204.80735 |  | 0.2138 |
| VASP | r2scan+rvv10 | 600 | Ca4C4O12 | 11.411 | 10 | −204.92647 | −0.003 | 0.0368 |
| VASP | r2scan+rvv10 | 600 | Ca4C4O12 | 11.411 | 50 | −204.92701 | −0.029 | 0.0361 |
| VASP | r2scan+rvv10 (spin) | 500 | Ca4Ga8O16 | 10.288 | 9 | −297.17270 |  | 0.1290 |
| VASP | r2scan+rvv10 | 600 | Ca4Ga8O16 | 10.210 | 8 | −297.22159 | 0.035 | 0.0316 |
| VASP | r2scan+rvv10 | 600 | Ca4Ga8O16 | 10.210 | 24 | −297.23031 | 0.102 | 0.0323 |
